# A search for spin spirals for RbVCl3: KRbTlV3Cl9

Its self-consistent runs, the preliminary ones and those for corrections included. Energies and band edges depend on the cutoff and k-points, and different programs and functionals share no zero. A gap that is reported also takes in k-points off these meshes
| Program | Functional | Cutoff (eV) | Cell | Å³/atom | k-points | Energy (eV) | Band edges on its mesh (eV) | Pressure (GPa) | Largest force (eV/Å) |
| --- | --- | --- | --- | --- | --- | --- | --- | --- | --- |
| Our DFT code | r2scan+rvv10 (spin) | 500 | Rb4V4Cl12 | 25.509 | 18 | −37805.46238 | 5.4782 8.1202 | −0.700 | 0.0322 |
| Our DFT code | r2scan+rvv10 (spin) | 500 | Rb4V4Cl12 | 25.509 | 13 | −37805.20161 | 5.8276 8.0348 | −0.440 | 0.5622 |
| Our DFT code | r2scan+rvv10 (spin) | 500 | Rb2V2Cl6 | 25.509 | 23 | −18902.72978 | 5.4815 8.0724 | −0.694 | 0.0323 |
| Our DFT code | r2scan+rvv10 (spin) | 500 | Rb4V4Cl12 | 25.509 | 19 | −37805.20182 | 5.8136 8.0394 | −0.440 | 0.5622 |
| Our DFT code | r2scan+rvv10 (spin) | 500 | Rb4V4Cl12 | 25.509 | 19 | −37805.18951 | 6.0670 8.0143 | −0.410 | 0.5260 |
| Our DFT code | r2scan+rvv10 (spin) | 500 | Rb4V4Cl12 | 25.509 | 13 | −37805.18937 | 6.0445 8.0328 | −0.410 | 0.5260 |
| Our DFT code | r2scan+rvv10 (spin) | 500 | Rb4V4Cl12 | 25.509 | 18 | −37805.17755 | 6.3490 7.7627 | −0.381 | 0.0320 |
| Our DFT code | r2scan+rvv10 (spin) | 500 | Rb4V4Cl12 | 25.509 | 14 | −37804.89507 | 6.3460 7.7560 | −0.069 | 0.0138 |
| Our DFT code | r2scan+rvv10 (spin) | 500 | Rb4V4Cl12 | 25.509 | 14 | −37805.17746 | 6.3473 7.7567 | −0.381 | 0.0319 |
| Our DFT code | r2scan+rvv10 (spin) | 500 | Rb4V4Cl12 | 25.509 | 18 | −37804.89523 | 6.3477 7.7627 | −0.069 | 0.0137 |
| Our DFT code | r2scan+rvv10 (spin) | 500 | Rb4V4Cl12 | 25.509 | 18 | −37804.89259 | 6.3484 7.6686 | −0.061 | 0.0135 |
| Our DFT code | r2scan+rvv10 (spin) | 500 | Rb4V4Cl12 | 25.509 | 13 | −37804.89261 | 6.3499 7.6686 | −0.061 | 0.0135 |
| Our DFT code | r2scan+rvv10 (spin) | 500 | Rb2V2Cl6 | 25.509 | 23 | −18902.44631 | 6.3499 7.6686 | −0.061 | 0.0134 |
| Our DFT code | r2scan+rvv10 (spin) | 500 | Rb4V4Cl12 | 25.509 | 19 | −37804.89261 | 6.3439 7.6686 | −0.061 | 0.0135 |
| Our DFT code | r2scan+rvv10 (spin) | 500 | Rb4V4Cl12 | 25.509 | 14 | −37804.89262 | 6.3499 7.6686 | −0.061 | 0.0135 |
| Our DFT code | r2scan+rvv10 (spin) | 500 | Rb4V4Cl12 | 25.509 | 16 | −37805.46212 | 5.4824 8.1047 | −0.699 | 0.0318 |
| Our DFT code | r2scan+rvv10 (spin) | 500 | Rb6V6Cl18 | 25.509 | 12 | −56707.93036 | 5.8764 8.0065 | −0.521 | 0.5231 |
| Our DFT code | r2scan+rvv10 (spin) | 500 | Rb4V4Cl12 | 25.509 | 20 | −37805.46237 | 5.4782 8.1204 | −0.700 | 0.0322 |
| Our DFT code | r2scan+rvv10 (spin) | 500 | Rb6V6Cl18 | 25.509 | 12 | −56707.93085 | 5.8817 8.0265 | −0.522 | 0.5230 |
| Our DFT code | r2scan+rvv10 (spin) | 500 | Rb4V4Cl12 | 25.509 | 20 | −37805.46239 | 5.4782 8.1204 | −0.700 | 0.0322 |
| Our DFT code | r2scan+rvv10 (non-collinear) | 500 | Rb6V6Cl18 | 25.509 | 12 | −56708.19395 | 5.4752 8.1441 |  |  |
